# More states and competing phases in DFT: TaVCu18As3PO24

DFT here is VASP in r²SCAN+rVV10.

S157, as DFT relaxed it:
C2; a 9.481, b 13.422, c 9.628, α 90.0, β 116.2, γ 90.0
Ta 2a 0.500 0.672 0.000
V 2b 0.500 0.660 0.500
Cu 4c 0.776 0.814 0.168
Cu 4c 0.267 0.018 0.661
Cu 4c 0.225 0.181 0.336
Cu 4c 0.729 0.980 0.836
Cu 4c 0.014 0.993 0.277
Cu 4c 0.500 0.165 0.751
Cu 4c 0.232 0.848 0.337
Cu 4c 0.222 0.149 0.829
Cu 4c 0.504 0.832 0.757
As 2a 0.500 0.008 0.000
As 2b 0.500 0.991 0.500
As 2a 0.500 0.340 0.000
P 2b 0.500 0.320 0.500
O 4c 0.144 0.088 0.481
O 4c 0.360 0.921 0.519
O 4c 0.862 0.910 0.021
O 4c 0.643 0.078 0.986
O 4c 0.591 0.935 0.164
O 4c 0.415 0.064 0.337
O 4c 0.630 0.257 0.488
O 4c 0.652 0.750 0.979
O 4c 0.090 0.090 0.176
O 4c 0.412 0.737 0.336
O 4c 0.587 0.266 0.163
O 4c 0.422 0.387 0.353
Ta has 4 O at 1.86–1.88 Å; V has 4 O at 1.74–1.76 Å; Cu has 2 or 3 O at 1.87–2.27 Å; As has 4 O at 1.70–1.72 Å; P has 4 O at 1.54–1.56 Å.

The relaxation of S157 on the coarser k-mesh, printed by the script:
step   energy/eV  volume/Å³  force/(eV/Å)  pressure/GPa  cycles
   1  -499.09568    570.765        0.7486        -0.593      16
   2  -499.21048    564.573        0.7305         0.027      15
   3  -499.40357    558.913        0.5383         0.054      17
   4  -499.51594    553.469        0.3366         0.103      17
   5   -499.5524    546.916        0.0946         0.361      16
   6  -499.55723    548.476         0.078         0.014      16
   7  -499.56296    549.811        0.0188         0.022      16

VASP's OSZICAR for S157, on the final 3×3×3 k-mesh:
       N       E                     dE             d eps       ncg     rms          rms(c)
DAV:   1    -0.500613314500E+03   -0.50061E+03   -0.11585E+01  7978   0.230E+01    0.367E+01
DAV:   2    -0.502731154772E+03   -0.21178E+01   -0.14890E+01  8576   0.367E+01    0.338E+01
DAV:   3    -0.501689113191E+03    0.10420E+01   -0.10748E+01  8448   0.745E+01    0.227E+01
DAV:   4    -0.501180633865E+03    0.50848E+00   -0.41149E+00  9008   0.150E+01    0.114E+01
DAV:   5    -0.500206722073E+03    0.97391E+00   -0.16937E+00  7288   0.147E+01    0.662E+00
DAV:   6    -0.499805042556E+03    0.40168E+00   -0.76334E-01  9248   0.815E+00    0.395E+00
DAV:   7    -0.499565915324E+03    0.23913E+00   -0.66689E-01  9832   0.104E+01    0.179E+00
DAV:   8    -0.499585104668E+03   -0.19189E-01   -0.20864E-01  7904   0.281E+00    0.173E+00
DAV:   9    -0.499571244303E+03    0.13860E-01   -0.37883E-02  8408   0.263E+00    0.103E+00
DAV:  10    -0.499572340714E+03   -0.10964E-02   -0.21490E-02  8264   0.100E+00    0.733E-01
DAV:  11    -0.499570888673E+03    0.14520E-02   -0.13379E-02  9408   0.133E+00    0.385E-01
DAV:  12    -0.499571356656E+03   -0.46798E-03   -0.62542E-03  8920   0.644E-01    0.362E-01
DAV:  13    -0.499570222941E+03    0.11337E-02   -0.25419E-03  8672   0.714E-01    0.165E-01
DAV:  14    -0.499570298514E+03   -0.75573E-04   -0.68511E-04  9064   0.196E-01    0.131E-01
DAV:  15    -0.499570232162E+03    0.66352E-04   -0.15359E-04  7408   0.140E-01    0.733E-02
DAV:  16    -0.499570192842E+03    0.39321E-04   -0.94181E-05  6848   0.135E-01    0.293E-02
DAV:  17    -0.499570191255E+03    0.15869E-05   -0.50224E-05  4928   0.618E-02
   1 F= -.49957019E+03 E0= -.49957019E+03  d E =-.249172E-49

S20, as DFT relaxed it:
C2; a 9.500, b 13.451, c 9.578, α 90.0, β 116.3, γ 90.0
Ta 2a 0.500 0.014 0.000
V 2b 0.500 0.322 0.500
Cu 4c 0.725 0.984 0.831
Cu 4c 0.236 0.183 0.347
Cu 4c 0.271 0.015 0.670
Cu 4c 0.779 0.815 0.174
Cu 4c 0.495 0.167 0.739
Cu 4c 0.993 0.002 0.248
Cu 4c 0.234 0.153 0.847
Cu 4c 0.230 0.853 0.338
Cu 4c 0.490 0.829 0.740
As 2a 0.500 0.676 0.000
As 2b 0.500 0.657 0.500
As 2a 0.500 0.347 0.000
P 2b 0.500 0.990 0.500
O 4c 0.373 0.926 0.516
O 4c 0.142 0.087 0.485
O 4c 0.639 0.092 0.958
O 4c 0.860 0.917 0.019
O 4c 0.407 0.926 0.829
O 4c 0.580 0.057 0.647
O 4c 0.635 0.249 0.467
O 4c 0.642 0.747 0.987
O 4c 0.413 0.605 0.834
O 4c 0.587 0.729 0.664
O 4c 0.410 0.274 0.838
O 4c 0.587 0.402 0.662
Ta has 4 O at 1.87–1.89 Å; V has 4 O at 1.75–1.77 Å; Cu has 2 to 4 O at 1.88–2.29 Å; As has 4 O at 1.70–1.72 Å; P has 4 O at 1.54–1.55 Å.

The relaxation of S20 on the coarser k-mesh, printed by the script:
step   energy/eV  volume/Å³  force/(eV/Å)  pressure/GPa  cycles
   1  -498.50124    603.475        0.7633        -0.838      15
   2  -498.67694    594.303        0.7606        -0.535      15
   3  -498.85691    585.499        0.7051        -0.108      16
   4  -499.10358    575.952        0.5806        -0.315      16
   5   -499.2671    566.224        0.4562        -0.012      17
   6  -499.39246    557.531        0.4626          0.31      16
   7  -499.48491    547.993        0.2722         0.886      16
   8  -499.51978    542.115        0.3628         0.899      16
   9  -499.33304    541.431        1.3913         0.312      16
  10   -499.5313    548.112        0.3186        -0.419      15
  11  -499.55261    549.531        0.7816        -0.728      16
  12  -499.60124    546.495          0.43         0.159      18
  13  -499.61734    544.904         0.374         0.433      17
  14  -499.61623    547.217        0.4653        -0.139      15
  15  -499.64074    549.077        0.4493        -0.405      15
  16  -499.66281    550.833        0.2579        -0.385      17
  17  -499.66918    545.791        0.3028         0.452      17
  18  -499.69237    547.685        0.1589        -0.132      16
  19  -499.67358    548.008        0.3733         0.079      17
  20  -499.70468    549.163          0.08        -0.234      17
  21    -499.704    547.457        0.0667         0.166      17
  22  -499.70964    548.659        0.0443         -0.06      17
  23  -499.71034    548.565        0.0375        -0.013      16

VASP's OSZICAR for S20, on the final 3×3×3 k-mesh:
       N       E                     dE             d eps       ncg     rms          rms(c)
DAV:   1    -0.508751594951E+03   -0.50875E+03   -0.24214E+01  9472   0.771E+01    0.353E+01
DAV:   2    -0.510172953755E+03   -0.14214E+01   -0.36625E+01  8224   0.786E+01    0.491E+01
DAV:   3    -0.503839222149E+03    0.63337E+01   -0.76956E+01  7968   0.115E+02    0.252E+01
DAV:   4    -0.502082636276E+03    0.17566E+01   -0.72201E+00  7872   0.297E+01    0.200E+01
DAV:   5    -0.499964426194E+03    0.21182E+01   -0.51338E+00  7824   0.288E+01    0.829E+00
DAV:   6    -0.499732893488E+03    0.23153E+00   -0.25830E+00  8576   0.177E+01    0.661E+00
DAV:   7    -0.499722173120E+03    0.10720E-01   -0.10054E+00  7264   0.929E+00    0.452E+00
DAV:   8    -0.499715629113E+03    0.65440E-02   -0.55250E-01  6976   0.620E+00    0.193E+00
DAV:   9    -0.499713981434E+03    0.16477E-02   -0.17719E-01  6672   0.411E+00    0.116E+00
DAV:  10    -0.499716714749E+03   -0.27333E-02   -0.77414E-02  8080   0.215E+00    0.691E-01
DAV:  11    -0.499716817476E+03   -0.10273E-03   -0.23802E-02  7176   0.129E+00    0.389E-01
DAV:  12    -0.499717192917E+03   -0.37544E-03   -0.10034E-02  8392   0.717E-01    0.181E-01
DAV:  13    -0.499717358443E+03   -0.16553E-03   -0.29104E-03  8152   0.456E-01    0.133E-01
DAV:  14    -0.499717355420E+03    0.30226E-05   -0.53933E-04  7272   0.184E-01    0.702E-02
DAV:  15    -0.499717347914E+03    0.75063E-05   -0.17701E-04  5336   0.130E-01    0.486E-02
DAV:  16    -0.499717345968E+03    0.19454E-05   -0.75626E-05  5792   0.729E-02
   1 F= -.49971735E+03 E0= -.49971735E+03  d E =-.976091E-42

S81, as DFT relaxed it:
C2; a 9.515, b 13.471, c 9.584, α 90.0, β 116.4, γ 90.0
Ta 2b 0.500 0.655 0.500
V 2a 0.500 0.345 0.000
Cu 4c 0.771 0.815 0.162
Cu 4c 0.266 0.015 0.654
Cu 4c 0.226 0.184 0.331
Cu 4c 0.737 0.985 0.846
Cu 4c 0.996 0.000 0.238
Cu 4c 0.494 0.166 0.746
Cu 4c 0.221 0.852 0.326
Cu 4c 0.228 0.152 0.831
Cu 4c 0.510 0.839 0.761
As 2a 0.500 0.011 0.000
As 2b 0.500 0.991 0.500
As 2b 0.500 0.322 0.500
P 2a 0.500 0.678 0.000
O 4c 0.140 0.076 0.460
O 4c 0.359 0.920 0.514
O 4c 0.864 0.918 0.032
O 4c 0.641 0.081 0.984
O 4c 0.588 0.939 0.164
O 4c 0.412 0.063 0.334
O 4c 0.640 0.251 0.481
O 4c 0.627 0.742 0.985
O 4c 0.580 0.611 0.147
O 4c 0.408 0.741 0.328
O 4c 0.587 0.266 0.163
O 4c 0.410 0.395 0.338
Ta has 4 O at 1.87–1.89 Å; V has 4 O at 1.75–1.76 Å; Cu has 2 to 4 O at 1.88–2.29 Å; As has 4 O at 1.70–1.72 Å; P has 4 O at 1.54–1.55 Å.

The relaxation of S81 on the coarser k-mesh, printed by the script:
step   energy/eV  volume/Å³  force/(eV/Å)  pressure/GPa  cycles
   1  -499.23858    569.501        0.7387        -0.599      16
   2  -499.35713    562.456        0.7204         0.129      16
   3  -499.56196    556.577        0.5489         0.199      18
   4  -499.67692    551.206         0.321         0.039      17
   5  -499.69081    546.384        0.1574         0.226      17
   6  -499.70339    547.146        0.0968         0.191      16
   7  -499.70843    550.358        0.0324        -0.202      16

VASP's OSZICAR for S81, on the final 3×3×3 k-mesh:
       N       E                     dE             d eps       ncg     rms          rms(c)
DAV:   1    -0.506310767879E+03   -0.50631E+03   -0.19799E+01  9448   0.655E+01    0.334E+01
DAV:   2    -0.509042457441E+03   -0.27317E+01   -0.24950E+01  8464   0.714E+01    0.477E+01
DAV:   3    -0.502657856928E+03    0.63846E+01   -0.63426E+01  8088   0.103E+02    0.246E+01
DAV:   4    -0.501604786650E+03    0.10531E+01   -0.58608E+00  7752   0.291E+01    0.184E+01
DAV:   5    -0.499962636853E+03    0.16421E+01   -0.48323E+00  7904   0.292E+01    0.757E+00
DAV:   6    -0.499703987923E+03    0.25865E+00   -0.21991E+00  8688   0.159E+01    0.506E+00
DAV:   7    -0.499706258295E+03   -0.22704E-02   -0.79822E-01  7288   0.827E+00    0.380E+00
DAV:   8    -0.499717341304E+03   -0.11083E-01   -0.38161E-01  6408   0.568E+00    0.230E+00
DAV:   9    -0.499719201572E+03   -0.18603E-02   -0.26389E-01  6776   0.505E+00    0.136E+00
DAV:  10    -0.499716351423E+03    0.28501E-02   -0.77156E-02  8056   0.253E+00    0.686E-01
DAV:  11    -0.499716517033E+03   -0.16561E-03   -0.20721E-02  6920   0.102E+00    0.460E-01
DAV:  12    -0.499716370353E+03    0.14668E-03   -0.79796E-03  8448   0.771E-01    0.197E-01
DAV:  13    -0.499716569152E+03   -0.19880E-03   -0.31602E-03  9240   0.484E-01    0.173E-01
DAV:  14    -0.499716462989E+03    0.10616E-03   -0.77753E-04  7448   0.258E-01    0.101E-01
DAV:  15    -0.499716449628E+03    0.13361E-04   -0.24622E-04  7928   0.133E-01    0.628E-02
DAV:  16    -0.499716446886E+03    0.27425E-05   -0.71229E-05  5504   0.811E-02
   1 F= -.49971645E+03 E0= -.49971645E+03  d E =-.134390E-22

S85, as DFT relaxed it:
C2; a 9.459, b 13.447, c 9.601, α 90.0, β 116.0, γ 90.0
Ta 2b 0.500 0.328 0.500
V 2b 0.500 0.992 0.500
Cu 4c 0.770 0.819 0.164
Cu 4c 0.276 0.019 0.662
Cu 4c 0.229 0.184 0.334
Cu 4c 0.723 0.982 0.826
Cu 4c 0.988 0.008 0.230
Cu 4c 0.510 0.169 0.748
Cu 4c 0.236 0.849 0.345
Cu 4c 0.229 0.149 0.836
Cu 4c 0.496 0.836 0.738
As 2a 0.500 0.008 0.000
As 2b 0.500 0.656 0.500
As 2a 0.500 0.339 0.000
P 2a 0.500 0.678 0.000
O 4c 0.138 0.087 0.477
O 4c 0.362 0.920 0.529
O 4c 0.853 0.909 0.007
O 4c 0.641 0.078 0.982
O 4c 0.585 0.936 0.162
O 4c 0.403 0.069 0.336
O 4c 0.651 0.250 0.476
O 4c 0.630 0.742 0.988
O 4c 0.576 0.611 0.147
O 4c 0.410 0.730 0.338
O 4c 0.584 0.269 0.165
O 4c 0.410 0.409 0.322
Ta has 4 O at 1.86–1.89 Å; V has 4 O at 1.74–1.77 Å; Cu has 2 or 3 O at 1.89–2.30 Å; As has 4 O at 1.70–1.72 Å; P has 4 O at 1.54–1.56 Å.

The relaxation of S85 on the coarser k-mesh, printed by the script:
step   energy/eV  volume/Å³  force/(eV/Å)  pressure/GPa  cycles
   1  -499.19325    569.613        0.7352        -0.561      37
   2  -499.31304    562.976        0.7211         0.101      17
   3  -499.53718    556.157        0.5229         0.279      19
   4  -499.63195    551.693        0.2625         0.104      19
   5  -499.63979    547.159        0.0777         0.152      17
   6  -499.65105      547.9         0.075         0.066      18
   7   -499.6489    549.667        0.0706         0.016      16
   8  -499.65349    549.968        0.0265        -0.172      17
   9  -499.65543    548.808        0.0231         0.122      16

VASP's OSZICAR for S85, on the final 3×3×3 k-mesh:
       N       E                     dE             d eps       ncg     rms          rms(c)
DAV:   1    -0.504831098170E+03   -0.50483E+03   -0.15335E+01  9072   0.538E+01    0.356E+01
DAV:   2    -0.507758568877E+03   -0.29275E+01   -0.17862E+01  8864   0.540E+01    0.434E+01
DAV:   3    -0.501892551957E+03    0.58660E+01   -0.18437E+01  8512   0.107E+02    0.245E+01
DAV:   4    -0.500310971386E+03    0.15816E+01   -0.47259E+00  9392   0.228E+01    0.940E+00
DAV:   5    -0.499664212355E+03    0.64676E+00   -0.21353E+00  8072   0.187E+01    0.355E+00
DAV:   6    -0.499660130889E+03    0.40815E-02   -0.90498E-01  6050   0.953E+00    0.283E+00
DAV:   7    -0.499660623009E+03   -0.49212E-03   -0.46159E-01  9008   0.536E+00    0.185E+00
DAV:   8    -0.499664379027E+03   -0.37560E-02   -0.85082E-02  8684   0.159E+00    0.143E+00
DAV:   9    -0.499663875281E+03    0.50375E-03   -0.23512E-02  8144   0.157E+00    0.854E-01
DAV:  10    -0.499662438658E+03    0.14366E-02   -0.15898E-02  8074   0.149E+00    0.357E-01
DAV:  11    -0.499662361029E+03    0.77629E-04   -0.48980E-03  7000   0.772E-01    0.233E-01
DAV:  12    -0.499662341669E+03    0.19360E-04   -0.25848E-03  9018   0.389E-01    0.115E-01
DAV:  13    -0.499662319721E+03    0.21948E-04   -0.30231E-04  6984   0.171E-01    0.772E-02
DAV:  14    -0.499662327195E+03   -0.74746E-05   -0.27157E-04  7354   0.107E-01    0.542E-02
DAV:  15    -0.499662307314E+03    0.19881E-04   -0.79806E-05  5912   0.952E-02    0.288E-02
DAV:  16    -0.499662307923E+03   -0.60860E-06   -0.34086E-05  4136   0.483E-02
   1 F= -.49966231E+03 E0= -.49966231E+03  d E =-.197733E-55

S96, as DFT relaxed it:
C2; a 9.496, b 13.427, c 9.610, α 90.0, β 116.3, γ 90.0
Ta 2a 0.500 0.345 0.000
V 2b 0.500 0.660 0.500
Cu 4c 0.770 0.821 0.164
Cu 4c 0.267 0.021 0.655
Cu 4c 0.225 0.189 0.335
Cu 4c 0.726 0.987 0.836
Cu 4c 0.008 0.004 0.256
Cu 4c 0.490 0.162 0.733
Cu 4c 0.232 0.851 0.333
Cu 4c 0.221 0.152 0.827
Cu 4c 0.505 0.838 0.753
As 2a 0.500 0.013 0.000
As 2a 0.500 0.678 0.000
As 2b 0.500 0.329 0.500
P 2b 0.500 0.993 0.500
O 4c 0.137 0.088 0.471
O 4c 0.370 0.929 0.511
O 4c 0.851 0.923 0.027
O 4c 0.642 0.083 0.986
O 4c 0.586 0.941 0.166
O 4c 0.423 0.059 0.352
O 4c 0.643 0.261 0.484
O 4c 0.639 0.749 0.980
O 4c 0.594 0.605 0.162
O 4c 0.413 0.739 0.336
O 4c 0.589 0.261 0.175
O 4c 0.411 0.403 0.338
Ta has 4 O at 1.86–1.89 Å; V has 4 O at 1.74–1.77 Å; Cu has 2 to 4 O at 1.88–2.32 Å; As has 4 O at 1.70–1.73 Å; P has 4 O at 1.54–1.56 Å.

The relaxation of S96 on the coarser k-mesh, printed by the script:
step   energy/eV  volume/Å³  force/(eV/Å)  pressure/GPa  cycles
   1  -499.16378    570.492        0.7383        -0.632      15
   2  -499.31945    560.732        0.7467         0.506      16
   3  -499.56842    551.633        0.3429         0.466      18
   4  -499.59915    551.237        0.1851        -0.355      17
   5  -499.61864    550.068        0.1117         0.222      16
   6  -499.62356    551.387        0.0874        -0.103      16
   7  -499.62998    551.444        0.0449        -0.143      16
   8  -499.63222    550.948        0.0719        -0.229      17
   9  -499.63386     549.69        0.0451         -0.07      17
  10  -499.63616    549.174        0.0208         0.084      15

VASP's OSZICAR for S96, on the final 3×3×3 k-mesh:
       N       E                     dE             d eps       ncg     rms          rms(c)
DAV:   1    -0.500780633902E+03   -0.50078E+03   -0.11642E+01  8184   0.237E+01    0.373E+01
DAV:   2    -0.503370597934E+03   -0.25900E+01   -0.18419E+01  8784   0.375E+01    0.352E+01
DAV:   3    -0.501820554283E+03    0.15500E+01   -0.11652E+01  8440   0.784E+01    0.228E+01
DAV:   4    -0.501370646110E+03    0.44991E+00   -0.41967E+00  8304   0.170E+01    0.122E+01
DAV:   5    -0.500439793273E+03    0.93085E+00   -0.19876E+00  7320   0.163E+01    0.720E+00
DAV:   6    -0.499984257989E+03    0.45554E+00   -0.61564E-01  8888   0.835E+00    0.458E+00
DAV:   7    -0.499629531850E+03    0.35473E+00   -0.65546E-01  9696   0.970E+00    0.166E+00
DAV:   8    -0.499647717021E+03   -0.18185E-01   -0.24509E-01  9152   0.309E+00    0.171E+00
DAV:   9    -0.499656851382E+03   -0.91344E-02   -0.48982E-02  8456   0.291E+00    0.122E+00
DAV:  10    -0.499645837130E+03    0.11014E-01   -0.19874E-02  8424   0.175E+00    0.760E-01
DAV:  11    -0.499645281094E+03    0.55604E-03   -0.17332E-02  9496   0.204E+00    0.551E-01
DAV:  12    -0.499644831791E+03    0.44930E-03   -0.96212E-03  7200   0.776E-01    0.452E-01
DAV:  13    -0.499642795706E+03    0.20361E-02   -0.37406E-03  8832   0.792E-01    0.102E-01
DAV:  14    -0.499642900408E+03   -0.10470E-03   -0.94557E-04  9288   0.287E-01    0.108E-01
DAV:  15    -0.499642853544E+03    0.46864E-04   -0.48356E-04  8008   0.250E-01    0.743E-02
DAV:  16    -0.499642852523E+03    0.10204E-05   -0.93040E-05  6174   0.110E-01
   1 F= -.49964285E+03 E0= -.49964285E+03  d E =-.841268E-54

S132, as DFT relaxed it:
P1; a 6.008, b 9.036, c 12.363, α 109.4, β 101.1, γ 98.0
Ta 0.236 0.736 0.474
V 0.519 0.518 0.037
Cu 0.852 0.243 0.981
Cu 0.973 0.838 0.178
Cu 0.208 0.340 0.178
Cu 0.465 0.096 0.664
Cu 0.021 0.019 0.041
Cu 0.393 0.893 0.788
Cu 0.547 0.912 0.318
Cu 0.629 0.505 0.514
Cu 0.884 0.008 0.514
Cu 0.130 0.736 0.981
Cu 0.686 0.685 0.371
Cu 0.062 0.561 0.122
Cu 0.199 0.567 0.664
Cu 0.288 0.172 0.847
Cu 0.559 0.673 0.847
Cu 0.769 0.403 0.317
Cu 0.363 0.363 0.727
Cu 0.727 0.227 0.454
As 0.850 0.850 0.700
As 0.563 0.062 0.126
As 0.186 0.185 0.370
P 0.899 0.399 0.799
O 0.691 0.965 0.208
O 0.408 0.617 0.949
O 0.734 0.076 0.032
O 0.450 0.289 0.466
O 0.684 0.838 0.797
O 0.542 0.330 0.950
O 0.299 0.954 0.032
O 0.201 0.937 0.564
O 0.362 0.627 0.565
O 0.066 0.286 0.289
O 0.416 0.758 0.370
O 0.112 0.958 0.797
O 0.338 0.497 0.128
O 0.225 0.002 0.289
O 0.954 0.611 0.369
O 0.878 0.567 0.873
O 0.995 0.304 0.873
O 0.720 0.945 0.617
O 0.061 0.405 0.716
O 0.792 0.631 0.127
O 0.017 0.176 0.466
O 0.896 0.671 0.617
O 0.654 0.309 0.716
O 0.516 0.242 0.207
Ta has 4 O at 1.85–1.87 Å; V has 4 O at 1.72–1.75 Å; Cu has 2 or 3 O at 1.83–2.22 Å; As has 4 O at 1.69–1.71 Å; P has 4 O at 1.53–1.56 Å; Cu–Cu contacts of 2.48 Å.

The relaxation of S132 on the coarser k-mesh, printed by the script:
step   energy/eV  volume/Å³  force/(eV/Å)  pressure/GPa  cycles
   1  -498.25239    652.086        0.7705        -0.769      15
   2  -498.38324    643.639        0.7823        -0.405      17
   3  -498.56074    635.697        0.7447        -0.141      16
   4  -498.72971    628.465        0.6474        -0.038      16
   5  -498.88216    619.879        0.5104         0.037      16
   6  -498.97852    610.467        0.3816         0.126      16
   7  -498.95696    602.666        0.3586         0.236      16
   8  -498.94291      605.1        0.3714         0.203      16
   9  -498.99723    605.247        0.3045         -0.03      16
  10  -498.98908    606.564        0.4605        -0.362      15
  11  -498.94818    606.261        0.4393        -0.104      16
  12  -498.92799    609.131        0.6033         0.221      17
  13  -498.98779    609.198        0.4112         -0.05      15
  14  -498.98692    610.345        0.2686        -0.295      15
  15  -499.01475    607.646        0.2068        -0.168      15
  16  -499.01572    606.344        0.3162         -0.03      16
  17  -499.02519    604.972        0.2685        -0.078      17
  18  -498.99994    605.771        0.3607         -0.06      15
  19  -499.02799    606.756        0.2503         0.124      15
  20  -499.01971    606.704          0.24        -0.057      15
  21  -499.02128    607.322        0.2823        -0.258      15
  22   -499.0208    605.698        0.2151        -0.103      16
  23  -499.03874    607.183        0.1725        -0.124      16
  24  -499.03038    606.599        0.1956        -0.154      16
  25  -499.04207    606.242        0.1723        -0.067      17
  26   -499.0447    606.282        0.1418          -0.1      16
  27  -499.04448    606.121        0.1553        -0.081      16
  28  -499.04852     605.15        0.0972        -0.061      16
  29  -499.04846    605.989        0.1166        -0.237      16
  30  -499.05413    604.955        0.0716         0.076      16
  31  -499.05507     605.63        0.0669         -0.06      16
  32    -499.057    606.413        0.0381        -0.123      17

VASP's OSZICAR for S132, on the final 4×3×2 k-mesh:
       N       E                     dE             d eps       ncg     rms          rms(c)
DAV:   1    -0.500240991284E+03   -0.50024E+03   -0.10794E+01 11696   0.271E+01    0.360E+01
DAV:   2    -0.501779495417E+03   -0.15385E+01   -0.96231E+00 12008   0.423E+01    0.310E+01
DAV:   3    -0.501720944659E+03    0.58551E-01   -0.16127E+01 12424   0.736E+01    0.228E+01
DAV:   4    -0.500462129051E+03    0.12588E+01   -0.35829E+00 12336   0.206E+01    0.113E+01
DAV:   5    -0.499528679389E+03    0.93345E+00   -0.17161E+00  9928   0.185E+01    0.547E+00
DAV:   6    -0.499172296207E+03    0.35638E+00   -0.70158E-01 13336   0.743E+00    0.316E+00
DAV:   7    -0.499040944128E+03    0.13135E+00   -0.28859E-01 13760   0.565E+00    0.147E+00
DAV:   8    -0.499055117319E+03   -0.14173E-01   -0.69894E-02 11176   0.236E+00    0.130E+00
DAV:   9    -0.499065106676E+03   -0.99894E-02   -0.44912E-02 10560   0.230E+00    0.126E+00
DAV:  10    -0.499048076209E+03    0.17030E-01   -0.14122E-02 12152   0.173E+00    0.689E-01
DAV:  11    -0.499042877480E+03    0.51987E-02   -0.15108E-02 13656   0.130E+00    0.263E-01
DAV:  12    -0.499043259373E+03   -0.38189E-03   -0.42673E-03  8456   0.441E-01    0.217E-01
DAV:  13    -0.499043338218E+03   -0.78845E-04   -0.10826E-03 11744   0.182E-01    0.207E-01
DAV:  14    -0.499043345309E+03   -0.70909E-05   -0.62994E-05  7528   0.377E-02
   1 F= -.49904335E+03 E0= -.49904335E+03  d E =-.113447E-18

S69, as DFT relaxed it:
P1; a 7.270, b 8.182, c 11.198, α 72.1, β 75.6, γ 82.4
Ta 0.684 0.758 0.647
V 0.583 0.794 0.050
Cu 0.743 0.399 0.895
Cu 0.410 0.095 0.922
Cu 0.979 0.268 0.616
Cu 0.255 0.926 0.797
Cu 0.319 0.949 0.270
Cu 0.222 0.286 0.115
Cu 0.186 0.769 0.135
Cu 0.814 0.449 0.175
Cu 0.354 0.579 0.936
Cu 0.576 0.243 0.134
Cu 0.624 0.255 0.616
Cu 0.599 0.565 0.432
Cu 0.372 0.093 0.557
Cu 0.174 0.786 0.513
Cu 0.662 0.902 0.305
Cu 0.958 0.590 0.429
Cu 0.988 0.598 0.941
Cu 0.899 0.956 0.776
As 0.987 0.066 0.024
As 0.902 0.105 0.396
As 0.239 0.442 0.717
P 0.330 0.416 0.334
O 0.264 0.293 0.468
O 0.353 0.315 0.233
O 0.168 0.200 0.990
O 0.626 0.950 0.904
O 0.779 0.187 0.014
O 0.850 0.230 0.499
O 0.122 0.002 0.398
O 0.028 0.357 0.739
O 0.635 0.597 0.806
O 0.731 0.613 0.538
O 0.525 0.486 0.313
O 0.920 0.232 0.244
O 0.174 0.560 0.310
O 0.205 0.559 0.825
O 0.421 0.291 0.745
O 0.407 0.664 0.058
O 0.964 0.914 0.168
O 0.028 0.972 0.903
O 0.901 0.853 0.648
O 0.313 0.583 0.570
O 0.454 0.896 0.667
O 0.547 0.879 0.182
O 0.792 0.661 0.057
O 0.729 0.962 0.438
Ta has 4 O at 1.84–1.90 Å; V has 4 O at 1.73–1.76 Å; Cu has 2 or 3 O at 1.81–2.19 Å; As has 4 O at 1.68–1.72 Å; P has 4 O at 1.53–1.56 Å.

The relaxation of S69 on the coarser k-mesh, printed by the script:
step   energy/eV  volume/Å³  force/(eV/Å)  pressure/GPa  cycles
   1  -498.26361    649.804        0.7545        -0.899      16
   2  -498.34933     640.84        0.7761        -0.253      16
   3  -498.52586     632.52        0.6305         0.062      17
   4  -498.64737    625.733        0.5092         0.138      17
   5  -498.75561    618.734        0.5317         0.185      17
   6   -498.8267    614.477        0.5593         0.123      16
   7   -498.8303    611.107        0.9329         -0.14      16
   8  -498.82974    613.145        0.6521         0.113      14
   9  -498.87265    614.382        0.4864        -0.247      15
  10  -498.89374    613.637        0.3803        -0.408      17
  11  -498.87438    611.716        0.3997        -0.438      17
  12  -498.90662    612.368        0.1323         0.066      16
  13  -498.90339    613.567        0.2087         -0.22      16
  14  -498.90911    614.372        0.1574        -0.245      16
  15  -498.90477    614.661        0.1428        -0.382      16
  16  -498.91314     614.42        0.1062        -0.121      16
  17  -498.91089    612.756        0.1793        -0.308      16
  18  -498.91784    613.919        0.0647        -0.097      16
  19   -498.9168    612.784        0.1523        -0.282      16
  20   -498.9191    613.495        0.1066         -0.16      16
  21  -498.91654    613.558        0.1634         -0.15      16
  22  -498.91888    613.495        0.1062        -0.202      17
  23  -498.88147    602.264        0.1309         0.757      15
  24  -498.92152    611.818        0.0149          0.11      16
  25  -498.92134    612.707        0.0252        -0.112      17

VASP's OSZICAR for S69, on the final 4×3×3 k-mesh:
       N       E                     dE             d eps       ncg     rms          rms(c)
DAV:   1    -0.503629203523E+03   -0.50363E+03   -0.15536E+01 17730   0.552E+01    0.341E+01
DAV:   2    -0.505324809474E+03   -0.16956E+01   -0.15875E+01 16640   0.574E+01    0.402E+01
DAV:   3    -0.501248228830E+03    0.40766E+01   -0.29915E+01 15870   0.979E+01    0.242E+01
DAV:   4    -0.499729064447E+03    0.15192E+01   -0.45854E+00 16020   0.266E+01    0.120E+01
DAV:   5    -0.498895484197E+03    0.83358E+00   -0.21364E+00 15740   0.205E+01    0.398E+00
DAV:   6    -0.498927280298E+03   -0.31796E-01   -0.87519E-01 16690   0.639E+00    0.242E+00
DAV:   7    -0.498920230926E+03    0.70494E-02   -0.23073E-01 14410   0.486E+00    0.189E+00
DAV:   8    -0.498935648244E+03   -0.15417E-01   -0.15097E-01 18430   0.347E+00    0.123E+00
DAV:   9    -0.498923958738E+03    0.11690E-01   -0.43430E-02 15770   0.218E+00    0.561E-01
DAV:  10    -0.498923130386E+03    0.82835E-03   -0.11674E-02 17170   0.115E+00    0.345E-01
DAV:  11    -0.498923441332E+03   -0.31095E-03   -0.30598E-03 18220   0.336E-01    0.274E-01
DAV:  12    -0.498923365422E+03    0.75910E-04   -0.16182E-03 16510   0.496E-01    0.139E-01
DAV:  13    -0.498923347778E+03    0.17644E-04   -0.43384E-04 13660   0.250E-01    0.689E-02
DAV:  14    -0.498923327313E+03    0.20465E-04   -0.12785E-04 13785   0.134E-01    0.317E-02
DAV:  15    -0.498923326970E+03    0.34313E-06   -0.23391E-05  7380   0.463E-02
   1 F= -.49892333E+03 E0= -.49892333E+03  d E =-.961535E-20
